# Optical properties: Fr5Hg, polymorph S142

Fr5Hg is treated as an alloy, with no charges.

Optical properties of Fr5Hg in polymorph S142
Structure: S142 (P1), 24 atoms
Method: independent electrons in r²SCAN+rVV10, with an assumed damping of 0.1 eV
Left out: excitons, local fields (not in the ±; a field response has them), transitions that need a phonon, spin–orbit coupling in the spectrum, bands over 21 eV up, off-diagonal parts between bands


VASP, squared plasma energy along x, y, z (eV²; no gap; filling smeared by 0.2 eV; no spin)
4×2×2: 1.773, 1.228, 0.838
4×3×2: 5.304, 5.581, 4.465
5×3×2: 4.987, 6.208, 2.938
mean: 4.021, 4.339, 2.747
used in its place: principal plasma energies from a separate interpolation of the bands in BoltzTraP2 (their errors aren't in the ± below), along their own axes: 1.490 eV along (-0.01, -0.03, 1.00), 2.024 eV along (-0.12, 0.99, 0.02) and 2.180 eV along (0.99, 0.12, 0.02)
no free electrons' plasma edge (ε₁ is already positive at 0.1 eV) along: z

Highest prominent peak of the loss function below 20 eV
18.1 eV: 1.61

Colour of reflected daylight (CIELAB)
L* 72, a* -4, b* 19

Values (of the mean spectrum of three close k-meshes; ± is their scatter, and at least the last digit; the count along a₃ wasn't varied)
Plasma energy of the free electrons, as a root mean square (eV): 1.92
Least principal plasma energy (eV): 1.49
Greatest principal plasma energy (eV): 2.18
Plasma edge along x, where ε₁ first rises through zero (eV): 3.66
Plasma edge along y, where ε₁ first rises through zero (eV): 3.53 ± 1.22
Reflectance at 193 nm (%): 0.7 ± 0.1
Reflectance at 450 nm (%): 27.9 ± 11.6
Reflectance at 589 nm (%): 46.8 ± 10.0
Reflectance at 1550 nm (%): 73.5 ± 6.5

Wall time and hardware
Rough PBE steps, only to start the orbitals (for the spectrum), in VASP at 600 eV, 24 atoms of S142 (P1), 14 k-points, 165 bands: 264 s on 60 CPU cores (AMD EPYC)
r²SCAN+rVV10, self-consistent (for the spectrum), in VASP at 600 eV, 24 atoms of S142 (P1), 14 k-points, 165 bands: 531 s on 60 CPU cores (AMD EPYC)
r²SCAN+rVV10, dielectric function at the held density (for the spectrum), in VASP at 600 eV, 24 atoms of S142 (P1), 12 k-points, 780 bands: 1086 s on 60 CPU cores (AMD EPYC)
r²SCAN+rVV10, dielectric function at the held density (for the spectrum), in VASP at 600 eV, 24 atoms of S142 (P1), 14 k-points, 780 bands: 1233 s on 60 CPU cores (AMD EPYC)
r²SCAN+rVV10, dielectric function at the held density (for the spectrum), in VASP at 600 eV, 24 atoms of S142 (P1), 16 k-points, 780 bands: 1450 s on 60 CPU cores (AMD EPYC)
